# Tests for magnetic moments: YbVPSe2NO13

The nominal charges in YbVPSe2NO13 are Yb +3, V +5, P +5, Se +4, N +5 and O -2.

Our DFT code, spin-polarised r²SCAN+U with U in eV of Yb 3.84 (matched to HSE06), polymorph F1 (state F1-1), seeded moments: free atoms (some lines and columns)
Crystal: 19 atoms, lattice volume = 258.210 Å³
Starting moments: Σ|m| = 1 μB on 1 of 19 sites
SCF iter   1: F=-32912.046866 eV  dr2=2.99e3  M=0.053 μB ∫|m|=0.087 μB
SCF iter   2: F=-35679.100182 eV  dr2=4.06e2  M=0.334 μB ∫|m|=0.534 μB
SCF iter  15: F=-36211.580019 eV  dr2=8.79e-1  M=1.000 μB ∫|m|=1.087 μB
SCF iter  29: F=-36212.137534 eV  dr2=4.68e-6  M=1.000 μB ∫|m|=1.031 μB
SCF converged after 29 iterations
Magnetization: 1.0000 μB (79.0000 up, 78.0000 down)
Absolute magnetization: 1.0323 μB (∫|ρ↑−ρ↓|, with the PAW one-centre terms)
E sigma→0 (E₀):  -36212.137534 eV

Our DFT code, spin-polarised r²SCAN+U with U in eV of Yb 3.84 (matched to HSE06), polymorph F1 (state F1-1), seeded moments: nominal charges (some lines and columns)
Crystal: 19 atoms, lattice volume = 258.210 Å³
Starting moments: Σ|m| = 0.95 μB on 1 of 19 sites
SCF iter   1: dr2=2.99e3  M=0.048 μB ∫|m|=0.083 μB
SCF iter   2: dr2=4.06e2  M=0.318 μB ∫|m|=0.505 μB
SCF iter  31: F=-36212.001587 eV  dr2=1.70e-5  M=1.000 μB ∫|m|=1.022 μB
SCF iter  61: F=-36212.003028 eV  dr2=2.35e-6  M=1.000 μB ∫|m|=1.022 μB
SCF converged after 61 iterations
Magnetization: 1.0000 μB (79.0000 up, 78.0000 down)
Absolute magnetization: 1.0223 μB (∫|ρ↑−ρ↓|, with the PAW one-centre terms)
E sigma→0 (E₀):  -36212.003028 eV

Our DFT code, spin-polarised r²SCAN+U with U in eV of Yb 3.84 (matched to HSE06), polymorph F1 (state F1-1), seeded moments: last state (some lines and columns)
Crystal: 19 atoms, lattice volume = 258.210 Å³
Starting moments: Σ|m| = 0.97 μB on 1 of 19 sites
SCF iter   1: dr2=2.99e3  M=0.048 μB ∫|m|=0.083 μB
SCF iter   2: dr2=4.06e2  M=0.324 μB ∫|m|=0.516 μB
SCF iter  14: F=-36212.095911 eV  dr2=8.04e-2  M=1.000 μB ∫|m|=1.052 μB
SCF iter  26: F=-36212.137685 eV  dr2=5.41e-6  M=1.000 μB ∫|m|=1.031 μB
SCF converged after 26 iterations
Magnetization: 1.0000 μB (79.0000 up, 78.0000 down)
Absolute magnetization: 1.0322 μB (∫|ρ↑−ρ↓|, with the PAW one-centre terms)
E sigma→0 (E₀):  -36212.137685 eV

Our DFT code, spin-polarised r²SCAN+U with U in eV of Yb 3.9 (matched to HSE06), polymorph F2 (state F2-1), seeded moments: free atoms (some lines and columns)
Crystal: 19 atoms, lattice volume = 248.871 Å³
Starting moments: Σ|m| = 1 μB on 1 of 19 sites
SCF iter   1: F=-32840.741035 eV  dr2=3.07e3  M=0.034 μB ∫|m|=0.069 μB
SCF iter   2: F=-35615.340344 eV  dr2=4.67e2  M=0.346 μB ∫|m|=0.503 μB
SCF iter  15: F=-36211.926143 eV  dr2=2.76e-1  M=1.000 μB ∫|m|=1.043 μB
SCF iter  29: F=-36212.085061 eV  dr2=5.19e-6  M=1.000 μB ∫|m|=1.030 μB
SCF converged after 29 iterations
Magnetization: 1.0000 μB (79.0000 up, 78.0000 down)
Absolute magnetization: 1.0307 μB (∫|ρ↑−ρ↓|, with the PAW one-centre terms)
E sigma→0 (E₀):  -36212.085061 eV

Our DFT code, spin-polarised r²SCAN+U with U in eV of Yb 3.9 (matched to HSE06), polymorph F2 (state F2-1), seeded moments: nominal charges (some lines and columns)
Crystal: 19 atoms, lattice volume = 248.871 Å³
Starting moments: Σ|m| = 0.95 μB on 1 of 19 sites
SCF iter   1: dr2=3.07e3  M=0.036 μB ∫|m|=0.070 μB
SCF iter   2: dr2=4.66e2  M=0.333 μB ∫|m|=0.479 μB
SCF iter  20: F=-36211.939703 eV  dr2=1.20e-2  M=1.000 μB ∫|m|=1.019 μB
SCF iter  39: F=-36211.933466 eV  dr2=2.23e-6  M=1.000 μB ∫|m|=1.021 μB
SCF converged after 39 iterations
Magnetization: 1.0000 μB (79.0000 up, 78.0000 down)
Absolute magnetization: 1.0217 μB (∫|ρ↑−ρ↓|, with the PAW one-centre terms)
E sigma→0 (E₀):  -36211.933466 eV

Our DFT code, spin-polarised r²SCAN+U with U in eV of Yb 3.9 (matched to HSE06), polymorph F2 (state F2-1), seeded moments: last state (some lines and columns)
Crystal: 19 atoms, lattice volume = 248.871 Å³
Starting moments: Σ|m| = 0.96 μB on 1 of 19 sites
SCF iter   1: dr2=3.07e3  M=0.034 μB ∫|m|=0.070 μB
SCF iter   2: dr2=4.65e2  M=0.336 μB ∫|m|=0.486 μB
SCF iter  15: F=-36212.043124 eV  dr2=7.27e-2  M=1.000 μB ∫|m|=1.044 μB
SCF iter  28: F=-36212.085137 eV  dr2=1.24e-6  M=1.000 μB ∫|m|=1.030 μB
SCF converged after 28 iterations
Magnetization: 1.0000 μB (79.0000 up, 78.0000 down)
Absolute magnetization: 1.0307 μB (∫|ρ↑−ρ↓|, with the PAW one-centre terms)
E sigma→0 (E₀):  -36212.085137 eV

Our DFT code, spin-polarised r²SCAN+U with U in eV of Yb 3.9 (matched to HSE06), polymorph S10, seeded moments: free atoms (some lines and columns)
Crystal: 38 atoms, lattice volume = 525.964 Å³
Starting moments: Σ|m| = 2 μB on 2 of 38 sites
SCF iter   1: F=-65635.921923 eV  dr2=6.19e3  M=0.060 μB ∫|m|=0.139 μB
SCF iter   2: F=-72119.035766 eV  dr2=1.93e2  M=0.204 μB ∫|m|=0.276 μB
SCF iter  31: F=-72424.072124 eV  dr2=9.99e-4  M=2.000 μB ∫|m|=2.061 μB
SCF iter  61: F=-72424.102018 eV  dr2=1.25e-6  M=2.000 μB ∫|m|=2.062 μB
SCF converged after 61 iterations
Magnetization: 2.0000 μB (158.0000 up, 156.0000 down)
Absolute magnetization: 2.0633 μB (∫|ρ↑−ρ↓|, with the PAW one-centre terms)
E sigma→0 (E₀):  -72424.102018 eV

Our DFT code, spin-polarised r²SCAN+U with U in eV of Yb 3.9 (matched to HSE06), polymorph S10, seeded moments: nominal charges (some lines and columns)
Crystal: 38 atoms, lattice volume = 525.964 Å³
Starting moments: Σ|m| = 1.9 μB on 2 of 38 sites
SCF iter   1: dr2=6.18e3  M=0.050 μB ∫|m|=0.127 μB
SCF iter   2: dr2=1.10e3  M=0.001 μB ∫|m|=0.895 μB
SCF iter  11: F=-72423.860491 eV  dr2=1.74e-1  M=2.000 μB ∫|m|=2.096 μB
SCF iter  20: F=-72424.105901 eV  dr2=2.15e-7  M=2.000 μB ∫|m|=2.061 μB
SCF converged after 20 iterations
Magnetization: 2.0000 μB (158.0000 up, 156.0000 down)
Absolute magnetization: 2.0630 μB (∫|ρ↑−ρ↓|, with the PAW one-centre terms)
E sigma→0 (E₀):  -72424.105901 eV

Our DFT code, spin-polarised r²SCAN+U with U in eV of Yb 3.9 (matched to HSE06), polymorph S10, seeded moments: last state (some lines and columns)
Crystal: 38 atoms, lattice volume = 525.964 Å³
Starting moments: Σ|m| = 1.92 μB on 2 of 38 sites
SCF iter   1: dr2=6.19e3  M=0.054 μB ∫|m|=0.135 μB
SCF iter   2: dr2=1.10e3  M=0.001 μB ∫|m|=0.874 μB
SCF iter  12: F=-72422.636370 eV  dr2=1.53e0  M=2.000 μB ∫|m|=2.115 μB
SCF iter  23: F=-72424.105891 eV  dr2=5.56e-6  M=2.000 μB ∫|m|=2.061 μB
SCF converged after 23 iterations
Magnetization: 2.0000 μB (158.0000 up, 156.0000 down)
Absolute magnetization: 2.0630 μB (∫|ρ↑−ρ↓|, with the PAW one-centre terms)
E sigma→0 (E₀):  -72424.105891 eV

Our DFT code, spin-polarised r²SCAN+U with U in eV of Yb 3.89 (matched to HSE06), polymorph S11, seeded moments: free atoms (some lines and columns)
Crystal: 38 atoms, lattice volume = 524.927 Å³
Starting moments: Σ|m| = 2 μB on 2 of 38 sites
SCF iter   1: F=-65576.266636 eV  dr2=6.25e3  M=0.000 μB ∫|m|=0.096 μB
SCF iter   2: F=-68610.624508 eV  dr2=3.84e3  M=0.007 μB ∫|m|=0.112 μB
SCF iter  17: F=-72423.386614 eV  dr2=1.06e0  M=2.000 μB ∫|m|=2.088 μB
SCF iter  32: F=-72424.185517 eV  dr2=3.24e-6  M=2.000 μB ∫|m|=2.061 μB
SCF converged after 32 iterations
Magnetization: 2.0000 μB (158.0000 up, 156.0000 down)
Absolute magnetization: 2.0627 μB (∫|ρ↑−ρ↓|, with the PAW one-centre terms)
E sigma→0 (E₀):  -72424.185517 eV

Our DFT code, spin-polarised r²SCAN+U with U in eV of Yb 3.89 (matched to HSE06), polymorph S11, seeded moments: nominal charges (some lines and columns)
Crystal: 38 atoms, lattice volume = 524.927 Å³
Starting moments: Σ|m| = 1.9 μB on 2 of 38 sites
SCF iter   1: dr2=6.25e3  M=0.000 μB ∫|m|=0.093 μB
SCF iter   2: dr2=3.84e3  M=0.005 μB ∫|m|=0.113 μB
SCF iter  13: F=-72424.176972 eV  dr2=1.27e-2  M=2.000 μB ∫|m|=2.057 μB
SCF iter  25: F=-72424.182913 eV  dr2=1.05e-6  M=2.000 μB ∫|m|=2.060 μB
SCF converged after 25 iterations
Magnetization: 2.0000 μB (158.0000 up, 156.0000 down)
Absolute magnetization: 2.0613 μB (∫|ρ↑−ρ↓|, with the PAW one-centre terms)
E sigma→0 (E₀):  -72424.182913 eV

Our DFT code, spin-polarised r²SCAN+U with U in eV of Yb 3.89 (matched to HSE06), polymorph S11, seeded moments: last state (some lines and columns)
Crystal: 38 atoms, lattice volume = 524.927 Å³
Starting moments: Σ|m| = 1.93 μB on 2 of 38 sites
SCF iter   1: dr2=6.25e3  M=0.000 μB ∫|m|=0.096 μB
SCF iter   2: dr2=3.84e3  M=0.004 μB ∫|m|=0.117 μB
SCF iter  10: F=-72424.021936 eV  dr2=3.06e-1  M=2.000 μB ∫|m|=2.120 μB
SCF iter  19: F=-72424.185628 eV  dr2=1.44e-5  M=2.000 μB ∫|m|=2.061 μB
SCF converged after 19 iterations
Magnetization: 2.0000 μB (158.0000 up, 156.0000 down)
Absolute magnetization: 2.0626 μB (∫|ρ↑−ρ↓|, with the PAW one-centre terms)
E sigma→0 (E₀):  -72424.185628 eV

Our DFT code, spin-polarised r²SCAN+U with U in eV of Yb 4.0 (matched to HSE06), polymorph S15, seeded moments: free atoms (some lines and columns)
Crystal: 19 atoms, lattice volume = 230.299 Å³
Starting moments: Σ|m| = 1 μB on 1 of 19 sites
SCF iter   1: F=-33002.034574 eV  dr2=2.89e3  M=0.082 μB ∫|m|=0.111 μB
SCF iter   2: F=-35625.612706 eV  dr2=4.53e2  M=0.489 μB ∫|m|=0.604 μB
SCF iter  15: F=-36211.772846 eV  dr2=2.19e-1  M=1.000 μB ∫|m|=1.042 μB
SCF iter  29: F=-36211.910320 eV  dr2=1.95e-6  M=1.000 μB ∫|m|=1.030 μB
SCF converged after 29 iterations
Magnetization: 1.0000 μB (79.0000 up, 78.0000 down)
Absolute magnetization: 1.0303 μB (∫|ρ↑−ρ↓|, with the PAW one-centre terms)
E sigma→0 (E₀):  -36211.910320 eV

Our DFT code, spin-polarised r²SCAN+U with U in eV of Yb 4.0 (matched to HSE06), polymorph S15, seeded moments: nominal charges (some lines and columns)
Crystal: 19 atoms, lattice volume = 230.299 Å³
Starting moments: Σ|m| = 0.95 μB on 1 of 19 sites
SCF iter   1: dr2=2.89e3  M=0.065 μB ∫|m|=0.095 μB
SCF iter   2: dr2=4.54e2  M=0.468 μB ∫|m|=0.577 μB
SCF iter  15: F=-36211.776430 eV  dr2=2.00e-1  M=1.000 μB ∫|m|=1.044 μB
SCF iter  28: F=-36211.910356 eV  dr2=6.30e-7  M=1.000 μB ∫|m|=1.029 μB
SCF converged after 28 iterations
Magnetization: 1.0000 μB (79.0000 up, 78.0000 down)
Absolute magnetization: 1.0297 μB (∫|ρ↑−ρ↓|, with the PAW one-centre terms)
E sigma→0 (E₀):  -36211.910356 eV

Our DFT code, spin-polarised r²SCAN+U with U in eV of Yb 4.0 (matched to HSE06), polymorph S15, seeded moments: last state (some lines and columns)
Crystal: 19 atoms, lattice volume = 230.299 Å³
Starting moments: Σ|m| = 0.96 μB on 1 of 19 sites
SCF iter   1: dr2=2.89e3  M=0.070 μB ∫|m|=0.101 μB
SCF iter   2: dr2=4.53e2  M=0.473 μB ∫|m|=0.583 μB
SCF iter  14: F=-36211.792388 eV  dr2=2.62e-1  M=1.000 μB ∫|m|=1.049 μB
SCF iter  27: F=-36211.910836 eV  dr2=1.00e-6  M=1.000 μB ∫|m|=1.029 μB
SCF converged after 27 iterations
Magnetization: 1.0000 μB (79.0000 up, 78.0000 down)
Absolute magnetization: 1.0297 μB (∫|ρ↑−ρ↓|, with the PAW one-centre terms)
E sigma→0 (E₀):  -36211.910836 eV

Our DFT code, spin-polarised r²SCAN+U with U in eV of Yb 3.89 (matched to HSE06), polymorph S16, seeded moments: free atoms (some lines and columns)
Crystal: 38 atoms, lattice volume = 521.762 Å³
Starting moments: Σ|m| = 2 μB on 2 of 38 sites
SCF iter   1: F=-65625.938225 eV  dr2=6.20e3  M=0.015 μB ∫|m|=0.103 μB
SCF iter   2: F=-72031.539409 eV  dr2=3.00e2  M=0.000 μB ∫|m|=0.276 μB
SCF iter  28: F=-72423.989047 eV  dr2=1.20e-3  M=2.000 μB ∫|m|=2.060 μB
SCF iter  54: F=-72424.145528 eV  dr2=3.23e-6  M=2.000 μB ∫|m|=2.061 μB
SCF converged after 54 iterations
Magnetization: 2.0000 μB (158.0000 up, 156.0000 down)
Absolute magnetization: 2.0628 μB (∫|ρ↑−ρ↓|, with the PAW one-centre terms)
E sigma→0 (E₀):  -72424.145528 eV

Our DFT code, spin-polarised r²SCAN+U with U in eV of Yb 3.89 (matched to HSE06), polymorph S16, seeded moments: nominal charges (some lines and columns)
Crystal: 38 atoms, lattice volume = 521.762 Å³
Starting moments: Σ|m| = 1.9 μB on 2 of 38 sites
SCF iter   1: dr2=6.20e3  M=0.014 μB ∫|m|=0.096 μB
SCF iter   2: dr2=3.89e3  M=0.057 μB ∫|m|=0.155 μB
SCF iter  10: F=-59449.832563 eV  dr2=1.48e4  M=1.004 μB ∫|m|=1.290 μB
SCF iter  19: F=-72424.156111 eV  dr2=1.39e-7  M=2.000 μB ∫|m|=2.062 μB
SCF converged after 19 iterations
Magnetization: 2.0000 μB (158.0000 up, 156.0000 down)
Absolute magnetization: 2.0633 μB (∫|ρ↑−ρ↓|, with the PAW one-centre terms)
E sigma→0 (E₀):  -72424.156111 eV

Our DFT code, spin-polarised r²SCAN+U with U in eV of Yb 3.89 (matched to HSE06), polymorph S16, seeded moments: last state (some lines and columns)
Crystal: 38 atoms, lattice volume = 521.762 Å³
Starting moments: Σ|m| = 1.94 μB on 2 of 38 sites
SCF iter   1: dr2=6.20e3  M=0.012 μB ∫|m|=0.104 μB
SCF iter   2: dr2=3.89e3  M=0.065 μB ∫|m|=0.145 μB
SCF iter  34: F=-72415.661428 eV  dr2=6.08e0  M=1.967 μB ∫|m|=2.206 μB
SCF iter  67: F=-72424.153906 eV  dr2=1.55e-6  M=2.000 μB ∫|m|=2.061 μB
SCF converged after 67 iterations
Magnetization: 2.0000 μB (158.0000 up, 156.0000 down)
Absolute magnetization: 2.0626 μB (∫|ρ↑−ρ↓|, with the PAW one-centre terms)
E sigma→0 (E₀):  -72424.153906 eV

Our DFT code, spin-polarised r²SCAN+U with U in eV of Yb 3.83 (matched to HSE06), polymorph S18, seeded moments: free atoms (some lines and columns)
Crystal: 19 atoms, lattice volume = 274.981 Å³
Starting moments: Σ|m| = 1 μB on 1 of 19 sites
SCF iter   1: F=-32947.965401 eV  dr2=2.95e3  M=0.062 μB ∫|m|=0.094 μB
SCF iter   2: F=-35547.533256 eV  dr2=5.33e2  M=0.467 μB ∫|m|=0.690 μB
SCF iter  42: F=-36212.104870 eV  dr2=1.09e-4  M=1.000 μB ∫|m|=1.033 μB
SCF iter  82: F=-36212.110514 eV  dr2=2.26e-7  M=1.000 μB ∫|m|=1.032 μB
SCF converged after 82 iterations
Magnetization: 1.0000 μB (79.0000 up, 78.0000 down)
Absolute magnetization: 1.0329 μB (∫|ρ↑−ρ↓|, with the PAW one-centre terms)
E sigma→0 (E₀):  -36212.110514 eV

Our DFT code, spin-polarised r²SCAN+U with U in eV of Yb 3.83 (matched to HSE06), polymorph S18, seeded moments: nominal charges (some lines and columns)
Crystal: 19 atoms, lattice volume = 274.981 Å³
Starting moments: Σ|m| = 0.95 μB on 1 of 19 sites
SCF iter   1: dr2=2.95e3  M=0.051 μB ∫|m|=0.084 μB
SCF iter   2: dr2=5.33e2  M=0.445 μB ∫|m|=0.656 μB
SCF iter  15: F=-36211.963582 eV  dr2=1.37e-1  M=1.000 μB ∫|m|=1.097 μB
SCF iter  28: F=-36212.109907 eV  dr2=2.34e-7  M=1.000 μB ∫|m|=1.032 μB
SCF converged after 28 iterations
Magnetization: 1.0000 μB (79.0000 up, 78.0000 down)
Absolute magnetization: 1.0328 μB (∫|ρ↑−ρ↓|, with the PAW one-centre terms)
E sigma→0 (E₀):  -36212.109907 eV

Our DFT code, spin-polarised r²SCAN+U with U in eV of Yb 3.83 (matched to HSE06), polymorph S18, seeded moments: last state (some lines and columns)
Crystal: 19 atoms, lattice volume = 274.981 Å³
Starting moments: Σ|m| = 0.96 μB on 1 of 19 sites
SCF iter   1: dr2=2.95e3  M=0.055 μB ∫|m|=0.089 μB
SCF iter   2: dr2=5.33e2  M=0.450 μB ∫|m|=0.663 μB
SCF iter  12: F=-36210.132220 eV  dr2=2.14e0  M=1.000 μB ∫|m|=1.193 μB
SCF iter  23: F=-36212.110616 eV  dr2=5.94e-7  M=1.000 μB ∫|m|=1.032 μB
SCF converged after 23 iterations
Magnetization: 1.0000 μB (79.0000 up, 78.0000 down)
Absolute magnetization: 1.0330 μB (∫|ρ↑−ρ↓|, with the PAW one-centre terms)
E sigma→0 (E₀):  -36212.110616 eV

Our DFT code, spin-polarised r²SCAN+U with U in eV of Yb 3.82 (matched to HSE06), polymorph S19, seeded moments: free atoms (some lines and columns)
Crystal: 19 atoms, lattice volume = 273.561 Å³
Starting moments: Σ|m| = 1 μB on 1 of 19 sites
SCF iter   1: F=-32968.367058 eV  dr2=2.93e3  M=0.066 μB ∫|m|=0.100 μB
SCF iter   2: F=-36060.255101 eV  dr2=9.49e1  M=0.128 μB ∫|m|=0.164 μB
SCF iter  13: F=-36212.034975 eV  dr2=2.64e-2  M=1.000 μB ∫|m|=1.059 μB
SCF iter  25: F=-36212.138836 eV  dr2=1.68e-6  M=1.000 μB ∫|m|=1.031 μB
SCF converged after 25 iterations
Magnetization: 1.0000 μB (79.0000 up, 78.0000 down)
Absolute magnetization: 1.0319 μB (∫|ρ↑−ρ↓|, with the PAW one-centre terms)
E sigma→0 (E₀):  -36212.138836 eV

Our DFT code, spin-polarised r²SCAN+U with U in eV of Yb 3.82 (matched to HSE06), polymorph S19, seeded moments: nominal charges (some lines and columns)
Crystal: 19 atoms, lattice volume = 273.561 Å³
Starting moments: Σ|m| = 0.95 μB on 1 of 19 sites
SCF iter   1: dr2=2.93e3  M=0.061 μB ∫|m|=0.093 μB
SCF iter   2: dr2=5.22e2  M=0.456 μB ∫|m|=0.655 μB
SCF iter  17: F=-36212.135971 eV  dr2=8.91e-4  M=1.000 μB ∫|m|=1.035 μB
SCF iter  32: F=-36212.138362 eV  dr2=4.34e-7  M=1.000 μB ∫|m|=1.032 μB
SCF converged after 32 iterations
Magnetization: 1.0000 μB (79.0000 up, 78.0000 down)
Absolute magnetization: 1.0332 μB (∫|ρ↑−ρ↓|, with the PAW one-centre terms)
E sigma→0 (E₀):  -36212.138362 eV

Our DFT code, spin-polarised r²SCAN+U with U in eV of Yb 3.82 (matched to HSE06), polymorph S19, seeded moments: last state (some lines and columns)
Crystal: 19 atoms, lattice volume = 273.561 Å³
Starting moments: Σ|m| = 0.97 μB on 1 of 19 sites
SCF iter   1: dr2=2.93e3  M=0.065 μB ∫|m|=0.099 μB
SCF iter   2: dr2=5.21e2  M=0.464 μB ∫|m|=0.669 μB
SCF iter  11: F=-36211.606544 eV  dr2=4.72e-1  M=1.000 μB ∫|m|=1.073 μB
SCF iter  20: F=-36212.138744 eV  dr2=1.65e-6  M=1.000 μB ∫|m|=1.032 μB
SCF converged after 20 iterations
Magnetization: 1.0000 μB (79.0000 up, 78.0000 down)
Absolute magnetization: 1.0324 μB (∫|ρ↑−ρ↓|, with the PAW one-centre terms)
E sigma→0 (E₀):  -36212.138744 eV

Our DFT code, spin-polarised r²SCAN+U with U in eV of Yb 3.89 (matched to HSE06), polymorph S8, seeded moments: free atoms (some lines and columns)
Crystal: 38 atoms, lattice volume = 522.191 Å³
Starting moments: Σ|m| = 2 μB on 2 of 38 sites
SCF iter   1: F=-65568.631404 eV  dr2=6.26e3  M=0.061 μB ∫|m|=0.132 μB
SCF iter   2: F=-72121.633196 eV  dr2=1.90e2  M=0.233 μB ∫|m|=0.293 μB
SCF iter  21: F=-72423.663371 eV  dr2=8.29e-1  M=2.000 μB ∫|m|=2.104 μB
SCF iter  41: F=-72424.176551 eV  dr2=3.40e-6  M=2.000 μB ∫|m|=2.062 μB
SCF converged after 41 iterations
Magnetization: 2.0000 μB (158.0000 up, 156.0000 down)
Absolute magnetization: 2.0632 μB (∫|ρ↑−ρ↓|, with the PAW one-centre terms)
E sigma→0 (E₀):  -72424.176551 eV

Our DFT code, spin-polarised r²SCAN+U with U in eV of Yb 3.89 (matched to HSE06), polymorph S8, seeded moments: nominal charges (some lines and columns)
Crystal: 38 atoms, lattice volume = 522.191 Å³
Starting moments: Σ|m| = 1.9 μB on 2 of 38 sites
SCF iter   1: dr2=6.25e3  M=0.060 μB ∫|m|=0.128 μB
SCF iter   2: dr2=1.04e3  M=0.380 μB ∫|m|=0.973 μB
SCF iter  11: F=-70506.699151 eV  dr2=1.58e3  M=-0.972 μB ∫|m|=1.140 μB
SCF iter  20: F=-72424.165638 eV  dr2=2.56e-8  M=0.000 μB ∫|m|=2.062 μB
SCF converged after 20 iterations
Magnetization: 0.0000 μB (157.0000 up, 157.0000 down)
Absolute magnetization: 2.0638 μB (∫|ρ↑−ρ↓|, with the PAW one-centre terms)
E sigma→0 (E₀):  -72424.165638 eV

Our DFT code, spin-polarised r²SCAN+U with U in eV of Yb 3.89 (matched to HSE06), polymorph S8, seeded moments: last state (some lines and columns)
Crystal: 38 atoms, lattice volume = 522.191 Å³
Starting moments: Σ|m| = 1.94 μB on 2 of 38 sites
SCF iter   1: dr2=6.26e3  M=0.058 μB ∫|m|=0.130 μB
SCF iter   2: dr2=1.04e3  M=0.367 μB ∫|m|=0.932 μB
SCF iter  32: F=-72420.030627 eV  dr2=4.21e0  M=-2.000 μB ∫|m|=2.173 μB
SCF iter  63: F=-72424.171718 eV  dr2=7.31e-7  M=-2.000 μB ∫|m|=2.062 μB
SCF converged after 63 iterations
Magnetization: -2.0000 μB (156.0000 up, 158.0000 down)
Absolute magnetization: 2.0631 μB (∫|ρ↑−ρ↓|, with the PAW one-centre terms)
E sigma→0 (E₀):  -72424.171718 eV
